# A search for the whole electrode reaction for F1-1: Sr2SnB12O21

Its self-consistent runs, the preliminary ones and those for corrections included. Energies and band edges depend on the cutoff and k-points, and different programs and functionals share no zero
| Program | Functional | Cutoff (eV) | Cell | Å³/atom | k-points | Energy (eV) | Pressure (GPa) | Largest force (eV/Å) |
| --- | --- | --- | --- | --- | --- | --- | --- | --- |
| VASP | r2scan+rvv10 (spin) | 500 | Sn2B8O14 | 8.520 | 12 | −245.70216 |  | 0.1431 |
| VASP | r2scan+rvv10 | 600 | Sn2B8O14 | 8.464 | 8 | −245.71317 | −0.072 | 0.0185 |
| VASP | r2scan+rvv10 | 600 | Sn2B8O14 | 8.464 | 27 | −245.71226 | −0.070 | 0.0182 |
| VASP | r2scan+rvv10 (spin) | 500 | Sr2B8O14 | 8.378 | 12 | −247.12057 |  | 0.0966 |
| VASP | r2scan+rvv10 | 600 | Sr2B8O14 | 8.302 | 8 | −247.12100 | −0.023 | 0.0155 |
| VASP | r2scan+rvv10 | 600 | Sr2B8O14 | 8.302 | 27 | −247.12127 | −0.022 | 0.0155 |
| VASP | r2scan+rvv10 (spin) | 500 | Sr1B6 | 10.509 | 8 | −67.18555 |  | 0.0736 |
| VASP | r2scan+rvv10 | 600 | Sr1B6 | 10.454 | 8 | −67.18801 | 0.030 | 0.0097 |
| VASP | r2scan+rvv10 | 600 | Sr1B6 | 10.454 | 19 | −67.19780 | −0.057 | 0.0649 |
| VASP | r2scan+rvv10 | 600 | Sr1B6 | 10.454 | 40 | −67.19719 | −0.013 | 0.0331 |
| VASP | r2scan+rvv10 (spin) | 500 | Li2O1 | 7.961 | 16 | −19.90133 |  | 0.0000 |
| VASP | r2scan+rvv10 | 600 | Li2O1 | 7.968 | 10 | −19.90801 | 0.002 | 0.0000 |
| VASP | r2scan+rvv10 | 600 | Li2O1 | 7.968 | 35 | −19.90823 | 0.003 | 0.0000 |
| VASP | r2scan+rvv10 (spin) | 500 | Li30Sn8 | 18.597 | 3 | −331.44025 |  | 0.0496 |
| VASP | r2scan+rvv10 | 600 | Li30Sn8 | 18.611 | 4 | −331.71200 | 0.066 | 0.0054 |
| VASP | r2scan+rvv10 | 600 | Li30Sn8 | 18.611 | 8 | −331.67468 | −0.028 | 0.0121 |
